# Charges and bonding: Os5Pd3, polymorph S6

Calculated with VASP (r²SCAN+rVV10 and r²SCAN).

Os5Pd3 is treated as an alloy, with no charges.

Charges and bonding of Os5Pd3 in polymorph S6
Structure: S6 (R3m), 16 atoms
Method: Bader basins of the density in r²SCAN with rVV10, by critic2

Bader charges (e) and basin volumes (Å³), as each element's mean (± is the change with lighter settings, and at least 0.01)
Os: +0.02 ± 0.01, volume 14.0, sites from -0.01 to +0.06
Pd: -0.03 ± 0.01, volume 14.7, sites from -0.07 to 0.00

Hirshfeld charges (e), as each element's mean
Os -0.02, Pd +0.03

Least density on the line between neighbours (e/Å³), as a mean, with their mean distance and the ELF there
Os–Os: 0.48 at 2.70 Å, ELF 0.41
Os–Pd: 0.36 at 2.75 Å, ELF 0.28
Pd–Pd: 0.29 at 2.76 Å, ELF 0.18

Range of the smooth density's electrostatic energy at the nuclei, among each element's sites (eV; not core levels: no exchange, correlation or one-centre terms)
Os 0.20, Pd 0.41

Wall time and hardware
Rough PBE steps, only to start the orbitals (for the charges), in VASP at 600 eV, 16 atoms of S6 (R3m), 100 k-points, 149 bands: 578 s on 16 CPU cores (Intel(R) Xeon(R) Processor @ 2.80GHz)
r²SCAN+rVV10, self-consistent (for the charges), in VASP at 600 eV, 16 atoms of S6 (R3m), 100 k-points, 149 bands: 4272 s on 16 CPU cores (Intel(R) Xeon(R) Processor @ 2.80GHz)
r²SCAN+rVV10, ELF of converged orbitals (for the charges), in VASP at 600 eV, 16 atoms of S6 (R3m), 100 k-points, 152 bands: 18 s on 16 CPU cores (Intel(R) Xeon(R) Processor @ 2.80GHz)
Rough PBE steps, only to start the orbitals (for the charges' error bars), in VASP at 500 eV, 16 atoms of S6 (R3m), 52 k-points, 149 bands: 157 s on 16 CPU cores (AMD EPYC)
r²SCAN, self-consistent (for the charges' error bars), in VASP at 500 eV, 16 atoms of S6 (R3m), 52 k-points, 149 bands: 1450 s on 16 CPU cores (AMD EPYC)
Bader basins in critic2, 16 atoms of S6 (R3m), grid 40×40×512: 2.4 s with 16 CPU threads (Intel(R) Xeon(R) Processor @ 2.80GHz)
Hirshfeld charges in critic2, 16 atoms of S6 (R3m), grid 40×40×512: 10.1 s with 16 CPU threads (Intel(R) Xeon(R) Processor @ 2.80GHz)
